# A pull to the peak of the stress for S1: CsNa5O3

Its self-consistent runs, the preliminary ones and those for corrections included. Energies and band edges depend on the cutoff and k-points, and different programs and functionals share no zero. A gap that is reported also takes in k-points off these meshes
| Program | Functional | Cutoff (eV) | Cell | Å³/atom | k-points | Energy (eV) | Band edges on its mesh (eV) | Pressure (GPa) | Largest force (eV/Å) |
| --- | --- | --- | --- | --- | --- | --- | --- | --- | --- |
| Our DFT code | r2scan+rvv10 | 500 | Cs2Na10O6 | 15.954 | 10 | −29667.25418 | 4.8467 7.2796 | −0.005 | 0.0017 |
| Our DFT code | r2scan+rvv10 | 500 | Cs2Na10O6 | 15.954 | 25 | −29667.25436 | 4.8465 7.2796 | −0.004 | 0.0018 |
| Our DFT code | r2scan+rvv10 | 500 | Cs2Na10O6 | 16.024 | 18 | −29667.24702 | 4.8133 7.2266 | −0.246 | 0.0018 |
| Our DFT code | r2scan+rvv10 | 500 | Cs2Na10O6 | 16.188 | 18 | −29667.23995 | 4.7234 7.1040 | −0.688 | 0.0007 |
| Our DFT code | r2scan+rvv10 | 500 | Cs2Na10O6 | 16.181 | 18 | −29667.24298 | 4.7393 7.1070 | −0.503 | 0.0006 |
| Our DFT code | r2scan+rvv10 | 500 | Cs2Na10O6 | 16.029 | 18 | −29667.24706 | 4.8111 7.2227 | −0.263 | 0.0012 |
| Our DFT code | r2scan+rvv10 | 500 | Cs2Na10O6 | 16.032 | 18 | −29667.24706 | 4.8095 7.2198 | −0.273 | 0.0009 |
| Our DFT code | r2scan+rvv10 | 500 | Cs2Na10O6 | 16.031 | 18 | −29667.24706 | 4.8103 7.2212 | −0.268 | 0.0010 |
| Our DFT code | r2scan+rvv10 | 500 | Cs2Na10O6 | 16.250 | 18 | −29667.14219 | 4.7079 7.0561 | −1.008 | 0.0003 |
| Our DFT code | r2scan+rvv10 | 500 | Cs2Na10O6 | 16.266 | 18 | −29667.14231 | 4.6988 7.0447 | −1.053 | 0.0014 |
| Our DFT code | r2scan+rvv10 | 500 | Cs2Na10O6 | 16.560 | 18 | −29666.81683 | 4.5748 6.8249 | −1.964 | 0.0088 |
| Our DFT code | r2scan+rvv10 | 500 | Cs2Na10O6 | 16.598 | 18 | −29666.81725 | 4.5528 6.7998 | −2.053 | 0.0062 |
| Our DFT code | r2scan+rvv10 | 500 | Cs2Na10O6 | 16.911 | 18 | −29666.29373 | 4.4339 6.5702 | −2.863 | 0.0046 |
| Our DFT code | r2scan+rvv10 | 500 | Cs2Na10O6 | 16.981 | 18 | −29666.29469 | 4.3983 6.5240 | −2.999 | 0.0024 |
| Our DFT code | r2scan+rvv10 | 500 | Cs2Na10O6 | 17.347 | 18 | −29665.59196 | 4.2717 6.2623 | −3.751 | 0.0050 |
| Our DFT code | r2scan+rvv10 | 500 | Cs2Na10O6 | 17.419 | 18 | −29665.59278 | 4.2366 6.2169 | −3.879 | 0.0068 |
| Our DFT code | r2scan+rvv10 | 500 | Cs2Na10O6 | 17.846 | 18 | −29664.73126 | 4.0967 5.9209 | −4.556 | 0.0012 |
| Our DFT code | r2scan+rvv10 | 500 | Cs2Na10O6 | 17.898 | 18 | −29664.73181 | 4.0717 5.8908 | −4.638 | 0.0022 |
| Our DFT code | r2scan+rvv10 | 500 | Cs2Na10O6 | 18.368 | 18 | −29663.73334 | 3.9303 5.5722 | −5.204 | 0.0052 |
| Our DFT code | r2scan+rvv10 | 500 | Cs2Na10O6 | 18.426 | 18 | −29663.73410 | 3.9028 5.5414 | −5.285 | 0.0071 |
| Our DFT code | r2scan+rvv10 | 500 | Cs2Na10O6 | 18.948 | 18 | −29662.62153 | 3.7511 5.2041 | −5.736 | 0.0037 |
| Our DFT code | r2scan+rvv10 | 500 | Cs2Na10O6 | 19.003 | 18 | −29662.62207 | 3.7264 5.1771 | −5.800 | 0.0057 |
| Our DFT code | r2scan+rvv10 | 500 | Cs2Na10O6 | 19.576 | 18 | −29661.41661 | 3.5661 4.8302 | −6.129 | 0.0037 |
| Our DFT code | r2scan+rvv10 | 500 | Cs2Na10O6 | 20.144 | 18 | −29660.13444 | 3.4235 4.5041 | −6.308 | 0.0086 |
| Our DFT code | r2scan+rvv10 | 500 | Cs2Na10O6 | 20.324 | 18 | −29660.13934 | 3.3622 4.4252 | −6.451 | 0.0020 |
| Our DFT code | r2scan+rvv10 | 500 | Cs2Na10O6 | 21.079 | 18 | −29658.80662 | 3.1947 4.0474 | −6.625 | 0.0062 |
| Our DFT code | r2scan+rvv10 | 500 | Cs2Na10O6 | 21.079 | 41 | −29658.80691 | 3.1977 4.0473 | −6.625 | 0.0061 |
| Our DFT code | r2scan+rvv10 | 500 | Cs2Na10O6 | 21.123 | 41 | −29658.80770 | 3.1863 4.0276 | −6.648 | 0.0061 |
| Our DFT code | r2scan+rvv10 | 500 | Cs2Na10O6 | 21.932 | 41 | −29657.43793 | 3.0170 3.6579 | −6.739 | 0.0053 |
| Our DFT code | r2scan+rvv10 | 500 | Cs2Na10O6 | 22.754 | 41 | −29656.04509 | 2.8643 3.3095 | −6.727 | 0.0013 |
| Our DFT code | r2scan+rvv10 | 500 | Cs2Na10O6 | 22.784 | 41 | −29656.04540 | 2.8553 3.2993 | −6.739 | 0.0052 |
| Our DFT code | r2scan+rvv10 | 500 | Cs2Na10O6 | 23.649 | 41 | −29654.64310 | 2.7020 2.9667 | −6.672 | 0.0028 |
| Our DFT code | r2scan+rvv10 | 500 | Cs2Na10O6 | 24.529 | 41 | −29653.24223 | 2.5473 2.6610 | −6.542 | 0.0099 |
